# Elastic constants: LuGa2W3, polymorph S1 (part 1 of 2)

LuGa2W3 is treated as an alloy, with no charges.

## Elastic constants of LuGa2W3, polymorph S1

The elastic tensor says how hard the crystal is to deform in each way, and so whether it is mechanically stable, how stiff a polycrystal or a film of it would be, and how fast sound travels in it. It is found here by straining the cell a little, relaxing the atoms and reading the stress.

### The set-up

The calculations are in VASP, with the projector augmented-wave method, plane waves up to 600 eV and r²SCAN+rVV10. The cell has 24 atoms, and its k-mesh is 9×7×3, centred on Γ. Since it is treated as a metal, as this cell has no gap at rest in this functional without spin polarisation, the levels are filled by linear tetrahedra, without Blöchl's correction and ignoring SIGMA, and the strains are twice the usual ones. Both lessen the swing of the shear constants with the mesh. There is no spin polarisation or spin–orbit coupling. Every distorted cell keeps that mesh and the same Fourier grids, of which the finer is 120×180×360, so that the errors of the grids cancel between cells. VASP calculates one fixed geometry at a time, which is called a point, and a quasi-Newton optimiser outside it moves the atoms between points, with a first guess at the curvatures that it corrects as it goes. The first point of a run starts from rough orbitals in PBE.

These settings move the minimum a little, so the cell was relaxed again, from where an earlier relaxation had ended, and then the atoms alone. The points' volumes were 410.20, 410.20, 410.29, 410.69, 410.77, 410.77 and 410.77 Å³. A soft crystal's stress depends strongly on where its atoms sit, so the limit on forces is 3 meV/Å, or 6 after eight points. VASP's input for the last of these points was:

```
ENCUT = 600
PREC = Normal
LASPH = True
GGA_COMPAT = False
LMAXMIX = 6
LREAL = False
ISIF = 2
ALGO = Normal
EDIFF = 1.2e-06
NELM = 100
NELMIN = 5
NBANDS = 208
ISMEAR = -4
SIGMA = 0.03
NGXF = 120
NGYF = 180
NGZF = 360
NGX = 30
NGY = 48
NGZ = 90
AMIX = 0.4
AMIX_MAG = 0.6
BMIX_MAG = 0.3
AMIN = 0.1
METAGGA = R2SCAN
LUSE_VDW = True
IVDW_NL = 2
BPARAM = 11.95
CPARAM = 0.0093
```

The run was last resumed at point 2, which starts the electrons afresh. There they settled in these cycles, whose columns are the step, the energy in eV, its change, the change of the band energy, the number of evaluations, and the residuals of the orbitals and of the density:

```
DAV:   1    -0.906965405641E+03   -0.90697E+03   -0.80475E+01 34968   0.483E+01    0.421E+01
DAV:   2    -0.956418167826E+03   -0.49453E+02   -0.55102E+02 34440   0.109E+02    0.827E+01
DAV:   3    -0.874418310468E+03    0.82000E+02   -0.23422E+02 32688   0.353E+01    0.454E+01
DAV:   4    -0.880489192524E+03   -0.60709E+01   -0.49848E+01 32504   0.181E+01    0.964E+01
DAV:   5    -0.880999434503E+03   -0.51024E+00   -0.55012E+00 31976   0.823E+00    0.135E+02
DAV:   6    -0.880653097899E+03    0.34634E+00   -0.34835E+00 31448   0.582E+00    0.551E+01
DAV:   7    -0.880699510255E+03   -0.46412E-01   -0.49050E-01 36904   0.255E+00    0.429E+01
DAV:   8    -0.880722109967E+03   -0.22600E-01   -0.85895E-02 33184   0.101E+00    0.357E+01
DAV:   9    -0.880674359709E+03    0.47750E-01   -0.46397E-02 36424   0.815E-01    0.334E+01
DAV:  10    -0.880690864980E+03   -0.16505E-01   -0.12291E-02 34576   0.482E-01    0.351E+01
DAV:  11    -0.880571572958E+03    0.11929E+00   -0.20408E-01 32312   0.276E+00    0.961E+00
DAV:  12    -0.880580134020E+03   -0.85611E-02   -0.31779E-02 37168   0.117E+00    0.132E+01
DAV:  13    -0.880581180050E+03   -0.10460E-02   -0.72132E-03 33720   0.245E-01    0.133E+01
DAV:  14    -0.880579570054E+03    0.16100E-02   -0.65951E-04 34048   0.449E-01    0.133E+01
DAV:  15    -0.880578475356E+03    0.10947E-02   -0.12595E-03 34560   0.900E-01    0.140E+01
DAV:  16    -0.880581119771E+03   -0.26444E-02   -0.31346E-03 32160   0.159E+00    0.129E+01
DAV:  17    -0.880618486787E+03   -0.37367E-01   -0.92416E-02 32848   0.706E+00    0.909E+00
DAV:  18    -0.880690534846E+03   -0.72048E-01   -0.21398E-01 33920   0.407E+00    0.910E+00
DAV:  19    -0.880648685059E+03    0.41850E-01   -0.55165E-02 33080   0.197E+00    0.806E+00
DAV:  20    -0.880610367008E+03    0.38318E-01   -0.22604E-02 32808   0.169E+00    0.646E+00
DAV:  21    -0.880574493847E+03    0.35873E-01   -0.37903E-02 32936   0.221E+00    0.442E+00
DAV:  22    -0.880566834799E+03    0.76590E-02   -0.20918E-02 35544   0.796E-01    0.322E+00
DAV:  23    -0.880562137710E+03    0.46971E-02   -0.52541E-03 32512   0.540E-01    0.230E+00
DAV:  24    -0.880556674136E+03    0.54636E-02   -0.40643E-03 35328   0.963E-01    0.161E+00
DAV:  25    -0.880552166140E+03    0.45080E-02   -0.93135E-03 34176   0.163E+00    0.828E-01
DAV:  26    -0.880553051629E+03   -0.88549E-03   -0.14518E-02 35144   0.553E-01    0.260E-01
DAV:  27    -0.880553518389E+03   -0.46676E-03   -0.48972E-03 31496   0.585E-01    0.270E-01
DAV:  28    -0.880553604941E+03   -0.86552E-04   -0.87755E-04 24840   0.928E-02    0.290E-01
DAV:  29    -0.880553623027E+03   -0.18086E-04   -0.18472E-04 27432   0.278E-02    0.289E-01
DAV:  30    -0.880553600743E+03    0.22283E-04   -0.13364E-05 24088   0.173E-02    0.240E-01
DAV:  31    -0.880553577414E+03    0.23329E-04   -0.43453E-06 18904   0.162E-02    0.209E-01
DAV:  32    -0.880553562893E+03    0.14521E-04   -0.25228E-06 16520   0.317E-02    0.216E-01
DAV:  33    -0.880553573176E+03   -0.10283E-04   -0.18298E-04 29608   0.358E-01    0.535E-01
DAV:  34    -0.880553617115E+03   -0.43939E-04   -0.12680E-04 29352   0.184E-01    0.660E-01
DAV:  35    -0.880553574393E+03    0.42722E-04   -0.47266E-05 29880   0.923E-02    0.604E-01
DAV:  36    -0.880553518421E+03    0.55972E-04   -0.29538E-05 29736   0.125E-01    0.510E-01
DAV:  37    -0.880553537650E+03   -0.19229E-04   -0.18169E-04 30168   0.473E-01    0.245E-01
DAV:  38    -0.880553561649E+03   -0.23999E-04   -0.12209E-04 26904   0.102E-01    0.243E-01
DAV:  39    -0.880553560381E+03    0.12686E-05   -0.28165E-05 30336   0.651E-02    0.240E-01
DAV:  40    -0.880553545953E+03    0.14427E-04   -0.69136E-06 22392   0.364E-02    0.222E-01
DAV:  41    -0.880553474246E+03    0.71707E-04   -0.24443E-05 18728   0.199E-01    0.134E-01
DAV:  42    -0.880553447407E+03    0.26839E-04   -0.22570E-05 26192   0.110E-01    0.899E-02
DAV:  43    -0.880553449439E+03   -0.20325E-05   -0.25461E-05 24224   0.157E-02    0.819E-02
DAV:  44    -0.880553448983E+03    0.45607E-06   -0.79930E-07 14792   0.918E-03
```

For each point the next listing has VASP's last cycle, its energy in eV and its stress, and then the largest force. The stress is in kbar, in the order xx, yy, zz, xy, yz, zx, and is positive in compression. Below, stresses are multiplied by −0.1, to be in GPa and positive in tension, and are put in the order xx, yy, zz, yz, xz, xy.

```
point 1
DAV:  37    -0.880553430388E+03    0.68141E-06   -0.22323E-06 16680   0.120E-02
   1 F= -.88055343E+03 E0= -.88055343E+03  d E =0.000000E+00
  in kB      -6.55219    -3.58461    -5.62086     0.00000     0.00000     0.05157
  largest force 26.6 meV/Å
point 2
DAV:  44    -0.880553448983E+03    0.45607E-06   -0.79930E-07 14792   0.918E-03
   1 F= -.88055345E+03 E0= -.88055345E+03  d E =0.000000E+00
  in kB      -7.06877    -4.11218    -6.14935     0.00000     0.00000     0.05219
  largest force 27.2 meV/Å
point 3
DAV:  10    -0.880554185552E+03    0.67390E-06   -0.22412E-06 16168   0.241E-02
   1 F= -.88055419E+03 E0= -.88055419E+03  d E =0.000000E+00
  in kB      -4.56189    -5.21362    -5.31000     0.00000     0.00000     0.00887
  largest force 17.2 meV/Å
point 4
DAV:  14    -0.880554581995E+03    0.90883E-06   -0.19180E-07 12760   0.366E-03
   1 F= -.88055458E+03 E0= -.88055458E+03  d E =0.000000E+00
  in kB      -6.05541    -7.01936    -6.28003     0.00000     0.00000    -0.00890
  largest force 9.0 meV/Å
point 5
DAV:   9    -0.880554675641E+03   -0.51182E-06   -0.34131E-06 19144   0.180E-02
   1 F= -.88055468E+03 E0= -.88055468E+03  d E =0.000000E+00
  in kB      -6.75461    -6.67064    -6.60029     0.00000     0.00000    -0.01271
  largest force 1.9 meV/Å
point 6
DAV:   5    -0.880554683508E+03   -0.25218E-06   -0.54129E-07 12760   0.834E-03
   1 F= -.88055468E+03 E0= -.88055468E+03  d E =0.000000E+00
  in kB      -6.91006    -6.79535    -6.75255     0.00000     0.00000    -0.01265
  largest force 2.6 meV/Å
point 7
DAV:   5    -0.880554685606E+03   -0.19379E-06   -0.33321E-07 12760   0.712E-03
   1 F= -.88055469E+03 E0= -.88055469E+03  d E =0.000000E+00
  in kB      -6.91827    -6.80665    -6.76257     0.00000     0.00000    -0.01261
  largest force 2.3 meV/Å
```

The last point's cell, and its atoms' positions in Å and forces in eV/Å, follow. The atoms are in the order 8 Ga, 4 Lu and 12 W.

```
  volume of cell :      410.77
      direct lattice vectors                 reciprocal lattice vectors
    -0.000000000 -4.413364396  0.000000000     0.000000000 -0.226584508 -0.000000000
    -6.567474888  0.000000000 -0.000176948    -0.152265046 -0.000000000 -0.017695260
     1.646974867  0.000000000-14.171970475     0.000001901 -0.000000000 -0.070561597

 POSITION                                       TOTAL-FORCE (eV/Angst)
 -----------------------------------------------------------------------------------
     -3.30276     -1.10334     -3.01102        -0.000049     -0.000000      0.000475
     -1.92926     -3.31002    -13.63811         0.000592      0.000000     -0.000233
     -1.61774     -3.31002    -11.16112         0.000049      0.000000     -0.000475
     -2.99124     -1.10334     -0.53404        -0.000592     -0.000000      0.000233
      0.02326     -1.10334     -3.01074         0.000332     -0.000000      0.000232
     -4.62832     -3.31002    -13.63936        -0.000402      0.000000     -0.000080
     -4.94376     -3.31002    -11.16141        -0.000332      0.000000     -0.000232
     -0.29218     -1.10334     -0.53279         0.000402     -0.000000      0.000080
     -4.92541     -3.31002     -2.10761        -0.000024      0.000000     -0.000575
     -3.28062     -1.10334    -12.05869         0.000145     -0.000000      0.000873
     -1.63988     -3.31002     -2.11345        -0.000145      0.000000     -0.000873
      0.00491     -1.10334    -12.06453         0.000024     -0.000000      0.000575
     -3.27873     -1.10334     -7.10740         0.000324     -0.000000      0.000350
     -1.64047     -1.10334     -4.96383        -0.000381      0.000000     -0.000514
     -3.28003     -3.31002     -9.20832         0.000381     -0.000000      0.000514
     -1.64177     -3.31002     -7.06475        -0.000324      0.000000     -0.000350
     -3.28269     -3.31002     -4.80847         0.000474      0.000000     -0.001655
     -1.63781     -1.10334     -9.36368        -0.000474     -0.000000      0.001655
      0.00010     -1.10334     -7.10873         0.000027      0.000000     -0.000112
     -4.92320     -1.10334     -4.97315        -0.000685      0.000000     -0.000917
      0.00270     -3.31002     -9.19900         0.000685     -0.000000      0.000917
     -4.92060     -3.31002     -7.06342        -0.000027     -0.000000      0.000112
      0.00314     -3.31002     -4.80866         0.000466      0.000000     -0.002213
     -4.92364     -1.10334     -9.36349        -0.000466     -0.000000      0.002213
 -----------------------------------------------------------------------------------
    total drift:                                0.000000     -0.000000      0.000000
```

This is the unstrained structure of polymorph S1. Reduced by its symmetry, with the conventional cell in Å and degrees and one atom of each site, it is:

```
P21/m; a 6.567, b 4.413, c 14.267, α 90.0, β 96.6, γ 90.0
Lu 2e 0.213 0.750 0.851
Lu 2e 0.287 0.250 0.149
Ga 2e 0.444 0.250 0.788
Ga 2e 0.465 0.750 0.038
Ga 2e 0.950 0.250 0.788
Ga 2e 0.054 0.750 0.038
W 2e 0.375 0.250 0.498
W 2e 0.662 0.250 0.650
W 2e 0.415 0.750 0.661
W 2e 0.874 0.250 0.498
W 2e 0.162 0.250 0.649
W 2e 0.915 0.750 0.661
Lu has 12 or 14 neighbours at 2.88–3.62 Å; Ga has 9 or 10 neighbours at 2.50–3.33 Å; W has 10 to 14 neighbours at 2.54–3.29 Å.
```

Tensors and directions refer to the frame that has x along a and y along b. In it the conventional cell's vectors, in Å, are:

```
a = 6.5675 0.0000 0.0002
b = 0.0000 4.4134 0.0000
c = -1.6470 0.0000 14.1720
```

### The strained cells

Hooke's law in Voigt's notation is σ = C ε, where the indices 1 to 6 stand for xx, yy, zz, yz, xz and xy, and a shear is the engineering strain, twice the tensor's entry. The symmetry of this cell leaves 13 independent constants. Each strain gives six stresses, and 4 strains fix them all. Each is taken with both signs, and half the difference of the two stresses is used, which cancels the stress at rest and the term of second order. In each run the first point has the atoms carried along by the strain, and the later ones relax them at a fixed cell. The last geometry is calculated again, from its own orbitals, since the stress settles later than the energy. The forces' change between such repeats is their noise, and can take them a little over the limit.

Strain 1 is ε₃ = 2%, ε₄ = 3%.

```
point 1
DAV:  42    -0.880249039530E+03    0.11091E-06   -0.16642E-06 28110   0.989E-03
   1 F= -.88024904E+03 E0= -.88024904E+03  d E =0.000000E+00
  in kB     -29.56745   -28.78024   -72.67190    -0.01078   -34.20715    -0.05403
  largest force 270.9 meV/Å
point 2
DAV:  16    -0.880316818085E+03    0.36065E-06   -0.43005E-06 30525   0.677E-03
   1 F= -.88031682E+03 E0= -.88031682E+03  d E =0.000000E+00
  in kB     -24.90028   -24.76981   -58.33516    -0.05299   -23.12985    -0.03162
  largest force 78.6 meV/Å
point 3
DAV:  12    -0.880319792443E+03   -0.19702E-06   -0.43813E-07 24315   0.620E-03
   1 F= -.88031979E+03 E0= -.88031979E+03  d E =0.000000E+00
  in kB     -23.61365   -24.00380   -58.72384    -0.04429   -25.50883    -0.02148
  largest force 11.2 meV/Å
point 4
DAV:   7    -0.880319814560E+03   -0.71614E-06   -0.18286E-06 27120   0.908E-03
   1 F= -.88031981E+03 E0= -.88031981E+03  d E =0.000000E+00
  in kB     -23.54376   -23.94957   -58.63657    -0.04457   -25.31099    -0.02756
  largest force 1.6 meV/Å
point 5
DAV:  14    -0.880319814433E+03    0.18583E-07   -0.10391E-08 24045   0.732E-04
   1 F= -.88031981E+03 E0= -.88031981E+03  d E =0.000000E+00
  in kB     -23.54402   -23.95342   -58.63837    -0.04450   -25.31265    -0.02735
  largest force 1.6 meV/Å
```

The last point's cell, positions and forces are:

```
  volume of cell :      418.89
      direct lattice vectors                 reciprocal lattice vectors
     0.000000000 -4.413364400 -0.066200500     0.000000002 -0.226634501  0.003332861
    -6.567474900 -0.000002700 -0.000180400    -0.152265046  0.000260282 -0.017352122
     1.646974900 -0.212579600-14.455409900     0.000001900  0.001037900 -0.069193300

 POSITION                                       TOTAL-FORCE (eV/Angst)
 -----------------------------------------------------------------------------------
     -3.30583     -1.16675     -3.11914         0.000122      0.000363      0.000073
     -1.93355     -3.51262    -13.94150        -0.000074     -0.000072      0.000139
     -1.61467     -3.45920    -11.40265        -0.000122     -0.000363     -0.000073
     -2.98695     -1.11332     -0.58029         0.000074      0.000072     -0.000139
      0.02600     -1.16649     -3.11887        -0.000080      0.000232      0.000256
     -4.62392     -3.51260    -13.94275         0.000017     -0.000144      0.000195
     -4.94650     -3.45945    -11.40292         0.000080     -0.000232     -0.000256
     -0.29658     -1.11334     -0.57904        -0.000017      0.000144     -0.000195
     -4.92532     -3.38181     -2.20686         0.000207      0.000087     -0.000025
     -3.28030     -1.25513    -12.28259        -0.000099      0.000797     -0.000133
     -1.64020     -3.37082     -2.23920         0.000099     -0.000797      0.000133
      0.00482     -1.24413    -12.31493        -0.000207     -0.000087      0.000025
     -3.27878     -1.21032     -7.26312         0.000011     -0.001444     -0.000590
     -1.64060     -1.22025     -5.09550        -0.000068     -0.000030     -0.001109
     -3.27990     -3.40570     -9.42629         0.000068      0.000030      0.001109
     -1.64172     -3.41562     -7.25868        -0.000011      0.001444      0.000590
     -3.28401     -3.41823     -4.98320        -0.000131      0.000673     -0.000597
     -1.63649     -1.20772     -9.53859         0.000131     -0.000673      0.000597
      0.00033     -1.21013     -7.26345         0.000064     -0.001524     -0.000384
     -4.92351     -1.22071     -5.10811        -0.000098      0.000064     -0.001098
      0.00301     -3.40524     -9.41368         0.000098     -0.000064      0.001098
     -4.92083     -3.41581     -7.25834        -0.000064      0.001524      0.000384
      0.00431     -3.41811     -4.98306         0.000141      0.000691     -0.000533
     -4.92481     -1.20783     -9.53873        -0.000141     -0.000691      0.000533
 -----------------------------------------------------------------------------------
    total drift:                               -0.000000     -0.000000     -0.000000
```

Strain 1 reversed is ε₃ = −2%, ε₄ = −3%.

```
point 1
DAV:  29    -0.880197908867E+03   -0.50594E-06   -0.19935E-07 24225   0.353E-03
   1 F= -.88019791E+03 E0= -.88019791E+03  d E =0.000000E+00
  in kB      21.79566    24.27302    75.47631    -0.07850    40.33083     0.03941
  largest force 314.5 meV/Å
point 2
DAV:  17    -0.880270448574E+03    0.63304E-06   -0.38520E-07 24225   0.405E-03
   1 F= -.88027045E+03 E0= -.88027045E+03  d E =0.000000E+00
  in kB      13.15611    17.72912    58.59745    -0.02622    27.57531     0.02177
  largest force 51.8 meV/Å
point 3
DAV:   9    -0.880272284249E+03   -0.10632E-05   -0.49366E-06 37275   0.188E-02
   1 F= -.88027228E+03 E0= -.88027228E+03  d E =0.000000E+00
  in kB      13.37767    17.92918    59.09404    -0.03090    29.46853     0.03594
  largest force 5.6 meV/Å
point 4
DAV:   7    -0.880272311571E+03   -0.11336E-06   -0.10076E-06 24225   0.126E-02
   1 F= -.88027231E+03 E0= -.88027231E+03  d E =0.000000E+00
  in kB      13.44675    18.02454    59.32818    -0.03163    29.49403     0.04018
  largest force 1.3 meV/Å
point 5
DAV:  14    -0.880272312209E+03   -0.24185E-07   -0.28749E-08 24120   0.532E-04
   1 F= -.88027231E+03 E0= -.88027231E+03  d E =0.000000E+00
  in kB      13.48348    18.05922    59.36042    -0.03162    29.49431     0.04018
  largest force 2.5 meV/Å
```

The last point's cell, positions and forces are:

```
  volume of cell :      402.46
      direct lattice vectors                 reciprocal lattice vectors
    -0.000000000 -4.413364400  0.066200500    -0.000000002 -0.226636542 -0.003468928
    -6.567474900  0.000002700 -0.000173400    -0.152265046 -0.000270908 -0.018060535
     1.646974900  0.212579600-13.888531100     0.000001901 -0.001080273 -0.072018164

 POSITION                                       TOTAL-FORCE (eV/Angst)
 -----------------------------------------------------------------------------------
     -3.30124     -1.03517     -2.90478        -0.000088      0.000364     -0.000089
     -1.92879     -3.10621    -13.33752         0.000167      0.000003     -0.000345
     -1.61926     -3.16561    -10.91772         0.000088     -0.000364      0.000089
     -2.99171     -1.09457     -0.48498        -0.000167     -0.000003      0.000345
      0.02127     -1.03541     -2.90472         0.000145      0.000389     -0.000045
     -4.62807     -3.10639    -13.33860        -0.000223     -0.000015     -0.000306
     -4.94177     -3.16538    -10.91779        -0.000145     -0.000389      0.000045
     -0.29243     -1.09439     -0.48390         0.000223      0.000015      0.000306
     -4.92550     -3.23207     -2.01501        -0.000085      0.002327      0.000843
     -3.28072     -0.95183    -11.82457         0.000032     -0.001087     -0.001443
     -1.63978     -3.24895     -1.99793        -0.000032      0.001087      0.001443
      0.00500     -0.96871    -11.80750         0.000085     -0.002327     -0.000843
     -3.27860     -0.99613     -6.95258        -0.000046      0.000472     -0.000148
     -1.64072     -0.98888     -4.83338         0.000016     -0.000589      0.000709
     -3.27978     -3.21190     -8.98912        -0.000016      0.000589     -0.000709
     -1.64190     -3.20465     -6.86993         0.000046     -0.000472      0.000148
     -3.28125     -3.20322     -4.64136        -0.000099     -0.000071      0.001553
     -1.63925     -0.99756     -9.18114         0.000099      0.000071     -0.001553
     -0.00006     -0.99612     -6.95447         0.000102      0.000451     -0.000287
     -4.92327     -0.98870     -4.84039        -0.000042     -0.000488      0.000864
      0.00277     -3.21208     -8.98211         0.000042      0.000488     -0.000864
     -4.92044     -3.20466     -6.86803        -0.000102     -0.000451      0.000287
      0.00158     -3.20316     -4.64190         0.000125     -0.000120      0.001483
     -4.92208     -0.99762     -9.18061        -0.000125      0.000120     -0.001483
 -----------------------------------------------------------------------------------
    total drift:                               -0.000000     -0.000000      0.000000
```

Strain 2 is ε₅ = 3%, ε₆ = 3%.

```
point 1
DAV:  17    -0.880257013600E+03    0.68254E-06   -0.10045E-06 25125   0.150E-02
   1 F= -.88025701E+03 E0= -.88025701E+03  d E =0.000000E+00
  in kB      -3.54818    -3.52382    -3.98480   -37.97669    -0.20282   -39.11982
  largest force 221.0 meV/Å
point 2
DAV:  14    -0.880287187698E+03    0.24564E-06   -0.88235E-07 26355   0.503E-03
   1 F= -.88028719E+03 E0= -.88028719E+03  d E =0.000000E+00
  in kB      -3.23679    -2.79976    -4.38278   -37.89458     0.49346   -30.45228
  largest force 28.1 meV/Å
point 3
DAV:   9    -0.880287722263E+03    0.23996E-06   -0.16502E-06 28515   0.767E-03
   1 F= -.88028772E+03 E0= -.88028772E+03  d E =0.000000E+00
  in kB      -3.20412    -2.67577    -4.49004   -37.94303     0.20076   -31.06921
  largest force 4.5 meV/Å
point 4
DAV:   6    -0.880287742753E+03   -0.74516E-06   -0.14196E-06 25080   0.970E-03
   1 F= -.88028774E+03 E0= -.88028774E+03  d E =0.000000E+00
  in kB      -3.28121    -2.74052    -4.51108   -37.93584     0.27486   -31.06643
  largest force 2.7 meV/Å
point 5
DAV:  14    -0.880287742024E+03    0.14392E-07   -0.14518E-08 24180   0.436E-04
   1 F= -.88028774E+03 E0= -.88028774E+03  d E =0.000000E+00
  in kB      -3.29574    -2.75701    -4.52228   -37.93614     0.27496   -31.06771
  largest force 2.5 meV/Å
```

The last point's cell, positions and forces are:

```
  volume of cell :      410.59
      direct lattice vectors                 reciprocal lattice vectors
    -0.066200500 -4.413364400  0.000000000     0.003400297 -0.226635512 -0.000051004
    -6.567477600 -0.098512100 -0.098689000    -0.152068047  0.002281022 -0.015414239
     1.434395300  0.024704600-14.147265900     0.001060802 -0.000015912 -0.070577509

 POSITION                                       TOTAL-FORCE (eV/Angst)
 -----------------------------------------------------------------------------------
     -3.41164     -1.16090     -3.05478        -0.000335     -0.000076     -0.000230
     -2.18519     -3.33779    -13.67668         0.000167     -0.000011     -0.000095
     -1.78764     -3.32627    -11.19118         0.000335      0.000076      0.000230
     -3.01409     -1.14938     -0.56928        -0.000167      0.000011      0.000095
     -0.08682     -1.10789     -3.01802        -0.000475     -0.000084     -0.000523
     -4.88272     -3.38043    -13.69925        -0.000091      0.000106     -0.000024
     -5.11246     -3.37929    -11.22793         0.000475      0.000084      0.000523
     -0.31656     -1.10674     -0.54670         0.000091     -0.000106      0.000024
     -5.05166     -3.38798     -2.18488        -0.001048     -0.000427     -0.001033
     -3.43473     -1.14930    -12.10345         0.001778     -0.000021      0.000395
     -1.76455     -3.33787     -2.14250        -0.001778      0.000021     -0.000395
     -0.14762     -1.09919    -12.06107         0.001048      0.000427      0.001033
     -3.39706     -1.15239     -7.15765         0.000649     -0.000158      0.000247
     -1.74776     -1.12827     -4.98932         0.002430      0.000537      0.000496
     -3.45152     -3.35891     -9.25664        -0.002430     -0.000537     -0.000496
     -1.80222     -3.33478     -7.08830        -0.000649      0.000158     -0.000247
     -3.42999     -3.36132     -4.85793         0.001140      0.000785      0.000107
     -1.76929     -1.12585     -9.38803        -0.001140     -0.000785     -0.000107
     -0.11800     -1.10364     -7.10842         0.001372     -0.000137     -0.000305
     -5.02509     -1.17640     -5.04765         0.001988      0.000299      0.000924
     -0.17419     -3.31077     -9.19831        -0.001988     -0.000299     -0.000924
     -5.08128     -3.38353     -7.13753        -0.001372      0.000137      0.000305
     -0.14380     -3.31152     -4.80952         0.001100      0.000521      0.001015
     -5.05548     -1.17565     -9.43644        -0.001100     -0.000521     -0.001015
 -----------------------------------------------------------------------------------
    total drift:                               -0.000000     -0.000000      0.000000
```

Strain 2 reversed is ε₅ = −3%, ε₆ = −3%.

```
point 1
DAV:  27    -0.880256681564E+03   -0.23350E-06   -0.11453E-06 26580   0.116E-02
   1 F= -.88025668E+03 E0= -.88025668E+03  d E =0.000000E+00
  in kB      -3.20189    -3.56245    -3.60900    38.04805    -0.28033    39.12517
  largest force 219.3 meV/Å
point 2
DAV:  14    -0.880286563614E+03    0.75571E-06   -0.67138E-07 24300   0.535E-03
   1 F= -.88028656E+03 E0= -.88028656E+03  d E =0.000000E+00
  in kB      -3.07319    -3.00155    -4.21797    38.04570     0.53392    30.53939
  largest force 28.8 meV/Å
point 3
DAV:  10    -0.880287152194E+03   -0.31674E-06   -0.42974E-07 24300   0.663E-03
   1 F= -.88028715E+03 E0= -.88028715E+03  d E =0.000000E+00
  in kB      -3.25236    -3.12656    -4.51724    38.09645     0.24235    31.17709
  largest force 4.5 meV/Å
point 4
DAV:   6    -0.880287167097E+03   -0.94733E-06   -0.14210E-06 25335   0.156E-02
   1 F= -.88028717E+03 E0= -.88028717E+03  d E =0.000000E+00
  in kB      -3.26378    -3.12552    -4.49128    38.09014     0.30247    31.14688
  largest force 1.6 meV/Å
point 5
DAV:  14    -0.880287166481E+03   -0.18335E-08   -0.22173E-08 24180   0.432E-04
   1 F= -.88028717E+03 E0= -.88028717E+03  d E =0.000000E+00
  in kB      -3.22393    -3.08206    -4.45060    38.09018     0.29976    31.14857
  largest force 1.6 meV/Å
```

The last point's cell, positions and forces are:

```
  volume of cell :      410.59
      direct lattice vectors                 reciprocal lattice vectors
     0.066200500 -4.413364400 -0.000000000    -0.003400297 -0.226635512 -0.000051005
    -6.567472200  0.098512100  0.098335200    -0.152599146 -0.002288988 -0.019984248
     1.859554500 -0.024704600-14.196675100    -0.001056999 -0.000015855 -0.070577452

 POSITION                                       TOTAL-FORCE (eV/Angst)
 -----------------------------------------------------------------------------------
     -3.19363     -1.05858     -2.96867         0.000223      0.000128     -0.000271
     -1.67528     -3.28213    -13.59916         0.000014      0.000074     -0.000073
     -1.44809     -3.28097    -11.12967        -0.000223     -0.000128      0.000271
     -2.96644     -1.05742     -0.49918        -0.000014     -0.000074      0.000073
      0.13244     -1.11132     -3.00523         0.000177      0.000067     -0.000105
     -4.37120     -3.23961    -13.57902        -0.000243      0.000033     -0.000149
     -4.77415     -3.22824    -11.09311        -0.000177     -0.000067      0.000105
     -0.27052     -1.09995     -0.51932         0.000243     -0.000033      0.000149
     -4.79928     -3.24005     -2.03696         0.000654      0.000290      0.000117
     -3.12625     -1.05073    -12.00497        -0.000966     -0.000130      0.000112
     -1.51547     -3.28883     -2.09337         0.000966      0.000130     -0.000112
      0.15756     -1.09950    -12.06138        -0.000654     -0.000290     -0.000117
     -3.16012     -1.05405     -7.05779        -0.000846      0.000027     -0.000019
     -1.53382     -1.07956     -4.93943        -0.001380      0.000097      0.000550
     -3.10790     -3.26000     -9.15891         0.001380     -0.000097     -0.000550
     -1.48159     -3.28551     -7.04055         0.000846     -0.000027      0.000019
     -3.13569     -3.26229     -4.75980        -0.000783      0.000345      0.000196
     -1.50603     -1.07727     -9.33854         0.000783     -0.000345     -0.000196
      0.11803     -1.10297     -7.10967        -0.000357      0.000064      0.000141
     -4.82170     -1.03018     -4.90009        -0.001472      0.000026      0.000638
      0.17999     -3.30938     -9.19825         0.001472     -0.000026     -0.000638
     -4.75975     -3.23658     -6.98867         0.000357     -0.000064     -0.000141
      0.14995     -3.31213     -4.80896        -0.000611      0.000467     -0.000130
     -4.79166     -1.02743     -9.28938         0.000611     -0.000467      0.000130
 -----------------------------------------------------------------------------------
    total drift:                               -0.000000      0.000000      0.000000
```

Strain 3 is ε₁ = 2%.

```
point 1
DAV:  38    -0.880395079606E+03    0.57140E-06   -0.26298E-06 19305   0.182E-02
   1 F= -.88039508E+03 E0= -.88039508E+03  d E =0.000000E+00
  in kB     -67.07768   -30.04470   -27.86819     0.00000     0.00000    -0.03358
  largest force 162.5 meV/Å
point 2
DAV:  11    -0.880407364744E+03   -0.92149E-06   -0.10006E-06 15630   0.669E-03
   1 F= -.88040736E+03 E0= -.88040736E+03  d E =0.000000E+00
  in kB     -63.86640   -28.93098   -23.48520     0.00000     0.00000     0.00499
  largest force 15.2 meV/Å
point 3
DAV:   7    -0.880407555746E+03   -0.49209E-06   -0.14473E-06 16815   0.131E-02
   1 F= -.88040756E+03 E0= -.88040756E+03  d E =0.000000E+00
  in kB     -64.13741   -29.04478   -23.79660     0.00000     0.00000     0.03804
  largest force 3.7 meV/Å
point 4
DAV:   7    -0.880407545883E+03    0.41505E-06   -0.37469E-07 14025   0.564E-03
   1 F= -.88040755E+03 E0= -.88040755E+03  d E =0.000000E+00
  in kB     -64.15156   -29.07409   -23.82725     0.00000     0.00000     0.03077
  largest force 1.2 meV/Å
point 5
DAV:  14    -0.880407545480E+03    0.77998E-08   -0.88475E-09 13980   0.481E-04
   1 F= -.88040755E+03 E0= -.88040755E+03  d E =0.000000E+00
  in kB     -64.13869   -29.06262   -23.81735     0.00000     0.00000     0.03086
  largest force 0.8 meV/Å
```
